# Thermal expansion and heat capacity: Sr3V5F26, polymorph S8

The nominal charges in Sr3V5F26 are Sr +2, V +4 and F -1.

Thermal expansion and heat capacity of polymorph S8, from harmonic phonons in the learned potential
| At 300 K | Value | Error bar | The bar covers |
| --- | --- | --- | --- |
| Volume expansion, first order (10⁻⁶/K) | 42.9 | ±13.8 | supercell, mesh and strain; the two theories |
| Volume expansion, quasi-harmonic over volume (10⁻⁶/K) | 34.0 | ±9.1 | the two theories; the fit's range |
| Grüneisen parameter, αBV/Cv | 0.52 | ±0.17 | supercell, mesh and strain; the two theories |
| Cp (J/(K mol of atoms)) | 20.60 | ±0.11 | supercell, mesh and strain; the expansion's bar |
| Vibrational entropy (J/(K mol of atoms)) | 25.36 | ±0.01 | supercell, mesh and strain |
| Static bulk modulus (GPa) | 28.8 | ±0.1 | supercell, mesh and strain |
| Bulk modulus, quasi-harmonic over volume (GPa) | 27.5 | ±0.2 | the fit's range |
| Cp (J/(g K)) | 0.692 | ±0.004 | supercell, mesh and strain; the expansion's bar |
| Debye temperature of the hot limit, from the mean square frequency (K) | 682 | not calculated | nothing |

Linear expansion of S8 at 300 K, to first order (10⁻⁶/K)
| Run | Along a | Along b | Along c | Least principal value | Middle | Greatest |
| --- | --- | --- | --- | --- | --- | --- |
| Main | 14.4 | 33.7 | −1.5 | −21.4 | 20.3 | 44.1 |
| Repeated with other settings | −13.1 | 47.3 | 1.7 | −39.8 | 19.9 | 52.3 |

Against temperature
| T (K) | Volume expansion, first order (10⁻⁶/K) | Volume expansion, quasi-harmonic over volume (10⁻⁶/K) | Cp, first order (J/(g K)) | Bulk modulus, quasi-harmonic over volume (GPa) |
| --- | --- | --- | --- | --- |
| 100 | 24.7 | 12.2 | 0.354 | 29.6 |
| 200 | 37.7 | 26.4 | 0.578 | 28.6 |
| 300 | 42.9 | 34.0 | 0.692 | 27.5 |
| 400 | 45.5 | 39.6 | 0.755 | 26.4 |
| 600 | 47.6 | 49.3 | 0.816 | 24.2 |

Sources of the error bar on the first-order volume expansion of S8, added in quadrature
| Source | Arithmetic | Change (10⁻⁶/K) |
| --- | --- | --- |
| supercell, mesh and strain | 32.36 − 42.93 | −10.57 |
| the two theories | 34.03 − 42.93 | −8.90 |

Limits and warnings
No bar covers anharmonicity beyond the quasi-harmonic level or the functional's error.
Even at 100 K the two routes give 24.7 and 12.2 × 10⁻⁶/K for S8, so their difference may be partly numerical.
The potential has no spins, so magnetic order, its heat capacity and its coupling to the lattice are left out.
In S8 43% of the rms force at 300 K isn't harmonic, so its values at that temperature and above are rough.
No separate long-range electric term is added to the phonons, so the splitting of longitudinal from transverse optical modes is missing at Γ and rough near it.
Values above room temperature assume that the phase survives.

Wall time and hardware
The relaxation and the phonons at rest, under strain and at each volume, with their tests, in the learned potential, for S8 (34 atoms in the cell): 322 s on one H100 and 20 CPU cores, both shared with up to five other calculations.


The route over volume fits a parabola to the phonons' free energy and entropy. On the same volumes, other polynomials give:
| T (K) | Fit | Volume expansion (10⁻⁶/K) | Bulk modulus (GPa) |
| --- | --- | --- | --- |
| 300 | Parabola, as above | 34.0 | 27.5 |
| 300 | Cubic | 33.6 | 30.0 |
| 300 | Quartic | 32.3 | 30.9 |
So these quasi-harmonic values hang on the fit's order, which no bar covers. The higher orders also follow the noise more, so they
  don't replace the parabola's.